# A search for the first reaction for S1: Ba2AuF7

Its self-consistent runs, the preliminary ones and those for corrections included. Energies and band edges depend on the cutoff and k-points, and different programs and functionals share no zero
| Program | Functional | Cutoff (eV) | Cell | Å³/atom | k-points | Energy (eV) | Pressure (GPa) | Largest force (eV/Å) |
| --- | --- | --- | --- | --- | --- | --- | --- | --- |
| VASP | r2scan+rvv10 (spin) | 500 | Ba1F2 | 19.762 | 10 | −45.63153 |  | 0.0000 |
| VASP | r2scan+rvv10 | 600 | Ba1F2 | 19.520 | 8 | −45.62520 | 0.014 | 0.0000 |
| VASP | r2scan+rvv10 | 600 | Ba1F2 | 19.520 | 20 | −45.62528 | −0.003 | 0.0000 |
| VASP | r2scan+rvv10 (spin) | 500 | Ba2Au4F16 | 16.713 | 6 | −343.55286 |  | 0.1483 |
| VASP | r2scan+rvv10 | 600 | Ba2Au4F16 | 15.686 | 6 | −343.65658 | 0.003 | 0.0116 |
| VASP | r2scan+rvv10 | 600 | Ba2Au4F16 | 15.686 | 14 | −343.65633 | −0.092 | 0.0125 |
| VASP | r2scan+rvv10 (spin) | 500 | O4F2 | 14.758 | 31 | −28.83843 |  | 0.2296 |
| VASP | r2scan+rvv10 | 600 | O4F2 | 12.357 | 26 | −28.93046 | −0.022 | 0.0283 |
| VASP | r2scan+rvv10 | 600 | O4F2 | 12.372 | 31 | −28.93085 | −0.006 | 0.0211 |
| VASP | r2scan+rvv10 | 600 | O4F2 | 12.372 | 158 | −28.93089 | −0.058 | 0.0204 |
| VASP | r2scan+rvv10 (spin) | 500 | Au2O4F2 | 15.137 | 14 | −130.22499 |  | 0.2034 |
| VASP | r2scan+rvv10 | 600 | Au2O4F2 | 13.457 | 8 | −130.35297 | −0.031 | 0.0133 |
| VASP | r2scan+rvv10 | 600 | Au2O4F2 | 13.496 | 11 | −130.35496 | −0.026 | 0.0044 |
| VASP | r2scan+rvv10 | 600 | Au2O4F2 | 13.496 | 39 | −130.35610 | −0.007 | 0.0093 |
